# A pull to the peak of the stress for S4: NaZn2AsSe

Its self-consistent runs, the preliminary ones and those for corrections included. Energies and band edges depend on the cutoff and k-points, and different programs and functionals share no zero. A gap that is reported also takes in k-points off these meshes
| Program | Functional | Cutoff (eV) | Cell | Å³/atom | k-points | Energy (eV) | Band edges on its mesh (eV) | Pressure (GPa) | Largest force (eV/Å) |
| --- | --- | --- | --- | --- | --- | --- | --- | --- | --- |
| Our DFT code | r2scan+rvv10 | 500 | Na2Zn4As2Se2 | 21.154 | 53 | −36961.70978 | 7.4150 8.2155 | −0.352 | 0.0014 |
| Our DFT code | r2scan+rvv10 | 500 | Na2Zn4As2Se2 | 21.366 | 53 | −36961.70124 | 7.2382 8.0565 | −0.888 | 0.0005 |
| Our DFT code | r2scan+rvv10 | 500 | Na2Zn4As2Se2 | 21.366 | 53 | −36961.70885 | 7.2969 8.0908 | −0.684 | 0.0006 |
| Our DFT code | r2scan+rvv10 | 500 | Na2Zn4As2Se2 | 21.153 | 53 | −36961.70352 | 7.3833 8.1978 | −0.452 | 0.0017 |
| Our DFT code | r2scan+rvv10 | 500 | Na2Zn4As2Se2 | 21.221 | 53 | −36961.71122 | 7.4007 8.1879 | −0.385 | 0.0004 |
| Our DFT code | r2scan+rvv10 | 500 | Na2Zn4As2Se2 | 21.685 | 53 | −36961.60332 | 7.2460 7.8603 | −1.310 | 0.0013 |
| Our DFT code | r2scan+rvv10 | 500 | Na2Zn4As2Se2 | 21.536 | 53 | −36961.61285 | 7.2726 7.9151 | −1.285 | 0.0010 |
| Our DFT code | r2scan+rvv10 | 500 | Na2Zn4As2Se2 | 21.516 | 53 | −36961.61293 | 7.2790 7.9241 | −1.270 | 0.0008 |
| Our DFT code | r2scan+rvv10 | 500 | Na2Zn4As2Se2 | 21.883 | 53 | −36961.34284 | 7.0620 7.6022 | −2.182 | 0.0084 |
| Our DFT code | r2scan+rvv10 | 500 | Na2Zn4As2Se2 | 22.220 | 53 | −36960.95987 | 6.7975 7.3269 | −2.742 | 0.0057 |
| Our DFT code | r2scan+rvv10 | 500 | Na2Zn4As2Se2 | 22.265 | 53 | −36960.96022 | 6.7723 7.2980 | −2.835 | 0.0080 |
| Our DFT code | r2scan+rvv10 | 500 | Na2Zn4As2Se2 | 22.620 | 53 | −36960.50898 | 6.4471 6.9713 | −3.210 | 0.0056 |
| Our DFT code | r2scan+rvv10 | 500 | Na2Zn4As2Se2 | 22.947 | 53 | −36960.02143 | 6.2112 6.6108 | −3.373 | 0.0055 |
| Our DFT code | r2scan+rvv10 | 500 | Na2Zn4As2Se2 | 23.005 | 53 | −36960.02179 | 6.1796 6.5925 | −3.453 | 0.0063 |
| Our DFT code | r2scan+rvv10 | 500 | Na2Zn4As2Se2 | 23.367 | 53 | −36959.51926 |  | −3.513 | 0.0041 |
| Our DFT code | r2scan+rvv10 | 500 | Na2Zn4As2Se2 | 23.706 | 53 | −36959.01418 |  | −3.460 | 0.0087 |
| Our DFT code | r2scan+rvv10 | 500 | Na2Zn4As2Se2 | 23.826 | 53 | −36959.01531 |  | −3.571 | 0.0038 |
| Our DFT code | r2scan+rvv10 | 500 | Na2Zn4As2Se2 | 24.267 | 53 | −36958.51934 |  | −3.525 | 0.0038 |
| Our DFT code | r2scan+rvv10 | 500 | Na2Zn4As2Se2 | 24.267 | 102 | −36958.52045 |  | −3.522 | 0.0058 |
| Our DFT code | r2scan+rvv10 | 500 | Na2Zn4As2Se2 | 24.335 | 53 | −36958.51992 |  | −3.570 | 0.0039 |
| Our DFT code | r2scan+rvv10 | 500 | Na2Zn4As2Se2 | 24.335 | 102 | −36958.52104 |  | −3.566 | 0.0044 |
| Our DFT code | r2scan+rvv10 | 500 | Na2Zn4As2Se2 | 24.830 | 53 | −36958.04149 |  | −3.489 | 0.0100 |
| Our DFT code | r2scan+rvv10 | 500 | Na2Zn4As2Se2 | 24.830 | 102 | −36958.04228 |  | −3.483 | 0.0066 |
| Our DFT code | r2scan+rvv10 | 500 | Na2Zn4As2Se2 | 24.825 | 102 | −36958.04312 |  | −3.491 | 0.0045 |
| Our DFT code | r2scan+rvv10 | 500 | Na2Zn4As2Se2 | 24.744 | 102 | −36958.04392 |  | −3.453 | 0.0098 |
